# Thermal expansion and heat capacity: LiAgH2O2, polymorph S420

The nominal charges in LiAgH2O2 are Li +1, Ag +1, H +1 and O -2.

The phonons here are calculated in the learned interatomic potential that was used for the structure search.

## Polymorph S420

The structure (P-1, 24 atoms) was taken from DFT and relaxed again in the learned potential, since phonons need a structure at rest in the forces that are used. Its volume went from 9.487 to 9.784 Å³ per atom, a change of 3.1%, and the furthest that an atom moved within the cell was 0.131 Å. The conventional cell is then a = 3.193, b = 5.487 and c = 13.417 Å, with α = 90.0°, β = 87.6° and γ = 90.0°.

The force constants come from moving each of the 24 atoms of the primitive cell by ±0.02 Å along three axes, in a supercell of 576 atoms. On a mesh of 18×10×4 wave vectors, which avoids Γ, the frequencies reach 113.61 THz and average 23.09 THz. As interpolated, the lowest is imaginary, at 0.06i THz, and the 0.00% of the modes that are imaginary or under 0.1 THz are left out of every sum.

The softest interpolated modes were calculated again in supercells that hold their wave vectors, which are given in the conventional cell's reciprocal axes.

| q | Atoms in the supercell | Lowest mode as interpolated (THz) | Calculated directly (THz) |
| --- | --- | --- | --- |
| (−1/10, 1/20, −1/10) | 480 | 0.16i | 0.36 |
| (1/8, 0, 0) | 192 | 0.19i | 0.32 |

The harmonic modes give the following.

| T (K) | Heat capacity at a fixed cell (J/(K mol of atoms)) | Vibrational entropy (J/(K mol of atoms)) |
| --- | --- | --- |
| 50 | 4.15 | 2.75 |
| 100 | 7.40 | 6.68 |
| 150 | 10.18 | 10.21 |
| 200 | 12.57 | 13.48 |
| 250 | 14.49 | 16.50 |
| 300 | 15.99 | 19.28 |
| 350 | 17.14 | 21.84 |
| 400 | 18.03 | 24.19 |
| 450 | 18.73 | 26.35 |
| 500 | 19.27 | 28.36 |
| 600 | 20.07 | 31.94 |
| 700 | 20.62 | 35.08 |
| 800 | 21.05 | 37.86 |
| 900 | 21.40 | 40.36 |
| 1000 | 21.70 | 42.63 |

As a test, six supercells were drawn from the harmonic phonons' own distribution of displacements, with zero-point motion. This is the rms force that the harmonic constants miss in them, as a share of the whole, at the first of 100, 300 and 600 K where it passes 40%. A large share need not shift an element's mean frequency much.

| T (K) | All atoms of S420 | H | Li | O | Ag |
| --- | --- | --- | --- | --- | --- |
| 100 | 50% | 51% | 29% | 51% | 21% |

Polymorph S420's thermal expansion couldn't be calculated. In the learned potential its stiffness matrix has an eigenvalue of 0.2 GPa, so it doesn't resist every strain and has no expansion to first order. With the force constants interpolated between the supercell's own wave vectors, S420 has imaginary modes down to 0.19i THz, which are left out of any sum that meets them. At q = (1/8, 0, 0) in the conventional cell's reciprocal axes, interpolation gives 0.19i THz, and a supercell that holds that wave vector gives 0.32 THz. So that mode is an artefact of the interpolation. In S420 50% of the rms force at 100 K isn't harmonic, so its values at that temperature and above are rough. No separate long-range electric term is added to the phonons, so the splitting of longitudinal from transverse optical modes is missing at Γ and rough near it. Values above room temperature assume that the phase survives.
